# Ordering by a cluster expansion and Monte Carlo: LiErAlPbBr9

DFT here is VASP in r²SCAN+rVV10.

## The cells

The lattice of LiErAlPbBr9 (F3), in its primitive cell (Å, degrees and fractional coordinates), with the shared sites' fillings Li 0.5, Pb 0.5
P1; a 8.263, b 9.961, c 10.683, α 91.9, β 107.4, γ 93.1
Li/Pb 0.444 0.489 0.418
Li/Pb 0.631 0.360 0.059
Al 0.217 0.789 0.522
Al 0.789 0.239 0.497
Br 0.432 0.546 0.164
Br 0.677 0.840 0.054
Br 0.226 0.563 0.546
Br 0.310 0.890 0.730
Br 0.943 0.838 0.418
Br 0.867 0.185 0.989
Br 0.244 0.258 0.305
Br 0.957 0.542 0.163
Br 0.776 0.465 0.469
Br 0.691 0.137 0.288
Br 0.620 0.178 0.615
Br 0.127 0.864 0.027
Br 0.772 0.808 0.700
Br 0.048 0.508 0.840
Br 0.064 0.193 0.599
Br 0.574 0.496 0.844
Br 0.380 0.849 0.397
Br 0.336 0.201 0.962
Er 0.151 0.369 0.063
Er 0.844 0.681 0.927
Li/Pb 0.032 0.991 0.779
Li/Pb 0.962 0.989 0.192

The last line of VASP's OSZICAR on the fine mesh, in eV for the primitive cell
F3-1, 26 atoms: 1 F= -.47539877E+03 E0= -.47539877E+03  d E =-.867012E-20
F3-2, 52 atoms: 1 F= -.95047254E+03 E0= -.95047254E+03  d E =-.444815E-19
O3, 52 atoms: 1 F= -.95045223E+03 E0= -.95045223E+03  d E =-.135695E-20
O4, 52 atoms: 1 F= -.95043123E+03 E0= -.95043123E+03  d E =-.873314E-30
O5, 52 atoms: 1 F= -.95033239E+03 E0= -.95033239E+03  d E =-.243762E-31
O6, 26 atoms: 1 F= -.47515685E+03 E0= -.47515685E+03  d E =-.360893E-76
O7, 52 atoms: 1 F= -.95029693E+03 E0= -.95029693E+03  d E =-.574086E-24
O8, 52 atoms: 1 F= -.95014208E+03 E0= -.95014208E+03  d E =-.268606E-22
O9, 52 atoms: 1 F= -.95007454E+03 E0= -.95007454E+03  d E =-.841905E-41
O10, 52 atoms: 1 F= -.95005170E+03 E0= -.95005170E+03  d E =-.148846E-16
O11, 52 atoms: 1 F= -.94997176E+03 E0= -.94997176E+03  d E =-.396765-121
O12, 26 atoms: 1 F= -.47494115E+03 E0= -.47494115E+03  d E =-.192536E-67
O13, 26 atoms: 1 F= -.47480944E+03 E0= -.47480944E+03  d E =-.112429E-75
O14, 26 atoms: 1 F= -.47473535E+03 E0= -.47473535E+03  d E =-.541907E-46
O15, 26 atoms: 1 F= -.47472076E+03 E0= -.47472076E+03  d E =-.119056E-92

Orderings in DFT, in meV per atom from the lowest. Those without an earlier name are named O with their rank
| Ordering | Atoms | Space group | Volume (Å³/atom) | Gap in r²SCAN+rVV10 (eV) | DFT | Predicted with it left out |
| --- | --- | --- | --- | --- | --- | --- |
| F3-1 | 26 | P1 | 31.75 | 3.949 | 0.00 | 0.73 |
| F3-2 | 52 | P1 | 31.97 | 3.788 | 6.25 | 6.01 |
| O3 | 52 | P1 | 32.35 | 3.821 | 6.64 | 6.53 |
| O4 | 52 | P1 | 31.99 | 3.802 | 7.04 | 7.55 |
| O5 | 52 | P1 | 32.06 | 3.873 | 8.95 | 9.23 |
| O6 | 26 | P1 | 32.53 | 4.197 | 9.30 | 11.04 |
| O7 | 52 | P1 | 32.09 | 3.781 | 9.63 | 8.51 |
| O8 | 52 | P1 | 31.84 | 3.751 | 12.60 | 13.53 |
| O9 | 52 | P1 | 32.22 | 3.754 | 13.90 | 12.65 |
| O10 | 52 | P1 | 32.45 | 3.608 | 14.34 | 13.31 |
| O11 | 52 | P1 | 32.06 | 3.507 | 15.88 | 15.03 |
| O12 | 26 | P1 | 32.67 | 3.712 | 17.60 | 18.92 |
| O13 | 26 | P1 | 32.79 | 3.888 | 22.67 | 26.82 |
| O14 | 26 | P1 | 32.41 | 3.631 | 25.52 | 23.20 |
| O15 | 26 | P1 | 32.06 | 3.745 | 26.08 | 26.59 |

## The lowest new orderings as DFT relaxed them

O6: a 8.354, b 9.984, c 10.613, α 90.9, β 106.8, γ 93.0
Li 0.439 0.470 0.395
Pb 0.656 0.369 0.107
Al 0.223 0.774 0.521
Al 0.763 0.225 0.509
Br 0.420 0.562 0.163
Br 0.693 0.848 0.059
Br 0.267 0.548 0.539
Br 0.307 0.873 0.729
Br 0.939 0.803 0.426
Br 0.878 0.195 0.987
Br 0.244 0.259 0.296
Br 0.978 0.558 0.164
Br 0.761 0.451 0.453
Br 0.686 0.109 0.303
Br 0.577 0.185 0.623
Br 0.131 0.873 0.011
Br 0.758 0.825 0.697
Br 0.048 0.520 0.829
Br 0.034 0.175 0.616
Br 0.589 0.505 0.861
Br 0.354 0.873 0.380
Br 0.348 0.213 0.961
Er 0.155 0.376 0.054
Er 0.849 0.694 0.919
Li 0.033 0.963 0.759
Pb 0.001 0.993 0.216
Energy 9.30 meV per atom.

O12: a 8.346, b 10.052, c 10.525, α 92.9, β 105.3, γ 91.9
Li 0.421 0.480 0.392
Pb 0.634 0.365 0.101
Al 0.238 0.795 0.510
Al 0.793 0.240 0.496
Br 0.401 0.561 0.158
Br 0.667 0.837 0.052
Br 0.245 0.567 0.535
Br 0.310 0.891 0.727
Br 0.967 0.849 0.412
Br 0.881 0.180 0.005
Br 0.269 0.257 0.305
Br 0.953 0.545 0.175
Br 0.742 0.462 0.459
Br 0.702 0.121 0.293
Br 0.659 0.158 0.641
Br 0.111 0.860 0.029
Br 0.771 0.785 0.695
Br 0.043 0.497 0.842
Br 0.075 0.216 0.581
Br 0.583 0.488 0.854
Br 0.413 0.863 0.392
Br 0.329 0.201 0.952
Er 0.149 0.366 0.072
Er 0.841 0.678 0.932
Pb 0.007 0.012 0.782
Li 0.929 0.968 0.183
Energy 17.60 meV per atom.

O13: a 8.845, b 9.708, c 10.427, α 86.4, β 107.3, γ 93.1
Pb 0.429 0.466 0.436
Pb 0.641 0.363 0.085
Al 0.238 0.780 0.528
Al 0.775 0.234 0.504
Br 0.395 0.546 0.142
Br 0.691 0.838 0.061
Br 0.191 0.543 0.565
Br 0.326 0.882 0.732
Br 0.000 0.866 0.401
Br 0.866 0.191 0.989
Br 0.227 0.229 0.306
Br 0.970 0.534 0.165
Br 0.773 0.468 0.428
Br 0.683 0.111 0.311
Br 0.591 0.211 0.622
Br 0.120 0.873 0.031
Br 0.801 0.854 0.692
Br 0.022 0.523 0.828
Br 0.031 0.191 0.627
Br 0.591 0.527 0.836
Br 0.426 0.794 0.414
Br 0.336 0.212 0.957
Er 0.139 0.358 0.053
Er 0.851 0.709 0.925
Li 0.074 0.964 0.783
Li 0.947 0.975 0.158
Energy 22.67 meV per atom.

O14: a 8.129, b 10.043, c 10.813, α 89.7, β 107.2, γ 92.3
Pb 0.363 0.480 0.408
Li 0.624 0.356 0.069
Al 0.227 0.814 0.522
Al 0.808 0.266 0.486
Br 0.426 0.516 0.157
Br 0.671 0.827 0.060
Br 0.184 0.602 0.592
Br 0.343 0.936 0.710
Br 0.967 0.894 0.404
Br 0.861 0.166 0.976
Br 0.242 0.205 0.294
Br 0.966 0.513 0.180
Br 0.744 0.490 0.493
Br 0.724 0.193 0.273
Br 0.658 0.145 0.601
Br 0.128 0.850 0.030
Br 0.779 0.790 0.711
Br 0.043 0.494 0.853
Br 0.097 0.247 0.588
Br 0.578 0.486 0.860
Br 0.407 0.792 0.393
Br 0.344 0.186 0.960
Er 0.148 0.336 0.063
Er 0.839 0.667 0.945
Pb 0.022 0.018 0.792
Li 0.938 0.974 0.156
Energy 25.52 meV per atom.

O15: a 8.244, b 9.973, c 10.770, α 91.3, β 109.0, γ 94.5
Pb 0.497 0.509 0.435
Li 0.622 0.388 0.044
Al 0.194 0.745 0.540
Al 0.772 0.200 0.477
Br 0.440 0.566 0.153
Br 0.678 0.849 0.048
Br 0.215 0.515 0.557
Br 0.298 0.854 0.745
Br 0.913 0.779 0.423
Br 0.854 0.209 0.012
Br 0.265 0.277 0.301
Br 0.979 0.567 0.157
Br 0.790 0.394 0.363
Br 0.632 0.046 0.306
Br 0.623 0.249 0.616
Br 0.145 0.894 0.051
Br 0.792 0.863 0.717
Br 0.041 0.526 0.829
Br 0.049 0.149 0.584
Br 0.584 0.526 0.844
Br 0.364 0.814 0.416
Br 0.326 0.221 0.951
Er 0.150 0.386 0.054
Er 0.860 0.707 0.923
Li 0.087 0.003 0.809
Pb 0.961 0.004 0.221
Energy 26.08 meV per atom.

## Every temperature

Canonical Monte Carlo (mchammer), cooling 16 boxes of 12×6×6 cells with 1728 shared sites, for about 134 kept sweeps at each temperature. Energies are from the lowest ordering in DFT, and ± is the standard error over the boxes. Vibrations are left out. The random limit has 19.29 meV per atom (± 1.31 over refits, for its height over the lowest ordering's fitted energy), and an entropy of 0.1066 k per atom, from which the rest is integrated. Its error grows on cooling, and can take it below zero
| T (K) | Energy (meV/atom) | Heat capacity (k per shared site) | Entropy (k/atom) | Free energy (meV/atom) |
| --- | --- | --- | --- | --- |
| 40000 | 18.78 ± 0.01 | 0.001 ± 0.000 | 0.1066 | −348.54 |
| 16000 | 17.98 ± 0.01 | 0.006 ± 0.000 | 0.1062 | −128.39 |
| 9000 | 16.92 ± 0.02 | 0.020 ± 0.001 | 0.1051 | −64.59 |
| 6000 | 15.65 ± 0.01 | 0.051 ± 0.003 | 0.1031 | −37.63 |
| 4000 | 13.69 ± 0.02 | 0.111 ± 0.004 | 0.0983 | −20.20 |
| 3000 | 11.69 ± 0.01 | 0.203 ± 0.009 | 0.0915 | −11.98 |
| 2400 | 9.68 ± 0.02 | 0.286 ± 0.013 | 0.0828 | −7.44 |
| 2000 | 7.85 ± 0.01 | 0.415 ± 0.017 | 0.0731 | −4.74 |
| 1880 | 7.19 ± 0.01 | 0.402 ± 0.013 | 0.0691 | −4.01 |
| 1808 | 6.78 ± 0.01 | 0.433 ± 0.013 | 0.0665 | −3.59 |
| 1736 | 6.34 ± 0.01 | 0.472 ± 0.012 | 0.0636 | −3.18 |
| 1700 | 6.10 ± 0.01 | 0.473 ± 0.014 | 0.0621 | −2.99 |
| 1663 | 5.86 ± 0.01 | 0.499 ± 0.013 | 0.0603 | −2.79 |
| 1591 | 5.40 ± 0.01 | 0.513 ± 0.016 | 0.0571 | −2.43 |
| 1519 | 4.90 ± 0.01 | 0.530 ± 0.020 | 0.0534 | −2.08 |
| 1450 | 4.44 ± 0.01 | 0.528 ± 0.013 | 0.0498 | −1.78 |
| 1374 | 3.92 ± 0.01 | 0.500 ± 0.018 | 0.0455 | −1.46 |
| 1302 | 3.42 ± 0.01 | 0.505 ± 0.016 | 0.0411 | −1.20 |
| 1229 | 2.97 ± 0.01 | 0.496 ± 0.024 | 0.0370 | −0.95 |
| 1200 | 2.76 ± 0.01 | 0.463 ± 0.016 | 0.0350 | −0.86 |
| 1157 | 2.49 ± 0.01 | 0.446 ± 0.017 | 0.0323 | −0.73 |
| 1050 | 1.88 ± 0.01 | 0.401 ± 0.027 | 0.0259 | −0.46 |
| 900 | 1.08 ± 0.02 | 0.213 ± 0.023 | 0.0164 | −0.19 |
| 780 | 0.62 ± 0.01 | 0.138 ± 0.032 | 0.0100 | −0.05 |
| 680 | 0.39 ± 0.01 | 0.134 ± 0.026 | 0.0063 | 0.02 |
| 600 | 0.27 ± 0.01 | 0.060 ± 0.009 | 0.0040 | 0.06 |
| 520 | 0.19 ± 0.01 | 0.017 ± 0.005 | 0.0023 | 0.08 |
| 450 | 0.14 ± 0.01 | 0.007 ± 0.002 | 0.0013 | 0.09 |
| 390 | 0.12 ± 0.01 | 0.006 ± 0.003 | 0.0007 | 0.10 |
| 340 | 0.11 ± 0.01 | 0.002 ± 0.002 | 0.0003 | 0.10 |
| 300 | 0.10 ± 0.01 | 0.000 ± 0.000 | 0.0002 | 0.10 |
| 260 | 0.10 ± 0.01 | 0.001 ± 0.000 | 0.0000 | 0.10 |
| 225 | 0.10 ± 0.01 | 0.003 ± 0.002 | 0.0000 | 0.10 |
| 195 | 0.10 ± 0.00 | 0.002 ± 0.001 | −0.0003 | 0.10 |
| 170 | 0.09 ± 0.00 | 0.008 ± 0.007 | −0.0005 | 0.10 |
| 145 | 0.09 ± 0.00 | 0.000 ± 0.000 | −0.0009 | 0.10 |
| 125 | 0.09 ± 0.00 | 0.000 ± 0.000 | −0.0009 | 0.10 |
| 105 | 0.09 ± 0.00 | 0.000 ± 0.000 | −0.0009 | 0.10 |
| 90 | 0.09 ± 0.00 | 0.000 ± 0.000 | −0.0009 | 0.09 |
| 75 | 0.09 ± 0.00 | 0.000 ± 0.000 | −0.0009 | 0.09 |
| 62 | 0.09 ± 0.00 | 0.000 ± 0.000 | −0.0009 | 0.09 |
| 50 | 0.09 ± 0.00 | 0.000 ± 0.000 | −0.0009 | 0.09 |
| 40 | 0.09 ± 0.00 | 0.000 ± 0.000 | −0.0009 | 0.09 |

Order of Li/Pb in those boxes. α is the Warren–Cowley parameter of a shell, with its number of neighbours: negative where unlike neighbours are commoner than by chance. The strongest wave's share of the occupations' variance, and the correlation beyond a quarter of the box along each axis (a root mean square), are near 0 without long-range order. Both leave out the order that comes from each element's preference for kinds of site, which the next table has, so they are also 0 in a crystal that is fully ordered in that way
| T (K) | α at 4.68 Å (1.5) | α at 5.96 Å (0.5) | α at 6.13 Å (1) | α at 6.33 Å (0.5) | α at 6.67 Å (2) | Strongest wave | Far along a | Far along b | Far along c |
| --- | --- | --- | --- | --- | --- | --- | --- | --- | --- |
| 40000 | −0.002 | −0.004 | 0.000 | −0.007 | −0.007 | 0.014 | 0.02 | 0.03 | 0.03 |
| 16000 | −0.011 | −0.019 | −0.009 | −0.017 | −0.017 | 0.013 | 0.03 | 0.03 | 0.03 |
| 9000 | −0.018 | −0.028 | −0.017 | −0.040 | −0.027 | 0.014 | 0.02 | 0.02 | 0.03 |
| 6000 | −0.021 | −0.035 | −0.035 | −0.048 | −0.041 | 0.013 | 0.02 | 0.02 | 0.02 |
| 4000 | −0.014 | −0.069 | −0.059 | −0.081 | −0.061 | 0.013 | 0.02 | 0.02 | 0.02 |
| 3000 | 0.010 | −0.113 | −0.077 | −0.130 | −0.075 | 0.012 | 0.02 | 0.02 | 0.02 |
| 2400 | 0.048 | −0.170 | −0.097 | −0.191 | −0.079 | 0.011 | 0.02 | 0.02 | 0.02 |
| 2000 | 0.094 | −0.256 | −0.106 | −0.272 | −0.075 | 0.009 | 0.02 | 0.02 | 0.02 |
| 1880 | 0.113 | −0.288 | −0.108 | −0.309 | −0.071 | 0.009 | 0.02 | 0.02 | 0.02 |
| 1808 | 0.125 | −0.311 | −0.106 | −0.331 | −0.069 | 0.009 | 0.02 | 0.02 | 0.02 |
| 1736 | 0.140 | −0.340 | −0.104 | −0.360 | −0.065 | 0.008 | 0.01 | 0.02 | 0.02 |
| 1700 | 0.147 | −0.355 | −0.104 | −0.375 | −0.064 | 0.008 | 0.01 | 0.01 | 0.01 |
| 1663 | 0.156 | −0.374 | −0.103 | −0.393 | −0.061 | 0.008 | 0.01 | 0.01 | 0.01 |
| 1591 | 0.170 | −0.407 | −0.099 | −0.426 | −0.057 | 0.007 | 0.01 | 0.01 | 0.01 |
| 1519 | 0.186 | −0.444 | −0.095 | −0.463 | −0.052 | 0.007 | 0.01 | 0.01 | 0.01 |
| 1450 | 0.201 | −0.484 | −0.091 | −0.502 | −0.047 | 0.006 | 0.01 | 0.01 | 0.01 |
| 1374 | 0.220 | −0.533 | −0.084 | −0.549 | −0.040 | 0.006 | 0.01 | 0.01 | 0.01 |
| 1302 | 0.235 | −0.581 | −0.077 | −0.596 | −0.035 | 0.005 | 0.01 | 0.01 | 0.01 |
| 1229 | 0.251 | −0.627 | −0.070 | −0.641 | −0.030 | 0.004 | 0.01 | 0.01 | 0.01 |
| 1200 | 0.258 | −0.650 | −0.066 | −0.663 | −0.027 | 0.004 | 0.01 | 0.01 | 0.01 |
| 1157 | 0.266 | −0.680 | −0.061 | −0.692 | −0.024 | 0.004 | 0.01 | 0.01 | 0.01 |
| 1050 | 0.285 | −0.752 | −0.048 | −0.762 | −0.017 | 0.003 | 0.01 | 0.01 | 0.01 |
| 900 | 0.309 | −0.855 | −0.028 | −0.861 | −0.008 | 0.002 | 0.00 | 0.00 | 0.00 |
| 780 | 0.321 | −0.921 | −0.015 | −0.923 | −0.004 | 0.001 | 0.00 | 0.00 | 0.00 |
| 680 | 0.327 | −0.954 | −0.009 | −0.955 | −0.002 | 0.000 | 0.00 | 0.00 | 0.00 |
| 600 | 0.329 | −0.973 | −0.005 | −0.973 | −0.001 | 0.000 | 0.00 | 0.00 | 0.00 |
| 520 | 0.331 | −0.985 | −0.003 | −0.985 | −0.001 | 0.000 | 0.00 | 0.00 | 0.00 |
| 450 | 0.332 | −0.991 | −0.002 | −0.991 | −0.001 | 0.000 | 0.00 | 0.00 | 0.00 |
| 390 | 0.333 | −0.995 | −0.001 | −0.995 | 0.000 | 0.000 | 0.00 | 0.00 | 0.00 |
| 340 | 0.333 | −0.996 | −0.001 | −0.996 | 0.000 | 0.000 | 0.00 | 0.00 | 0.00 |
| 300 | 0.333 | −0.997 | −0.001 | −0.997 | 0.000 | 0.000 | 0.00 | 0.00 | 0.00 |
| 260 | 0.333 | −0.998 | −0.001 | −0.998 | 0.000 | 0.000 | 0.00 | 0.00 | 0.00 |
| 225 | 0.333 | −0.997 | −0.001 | −0.999 | 0.000 | 0.000 | 0.00 | 0.00 | 0.00 |
| 195 | 0.333 | −0.998 | 0.000 | −0.999 | 0.000 | 0.000 | 0.00 | 0.00 | 0.00 |
| 170 | 0.333 | −0.999 | 0.000 | −0.999 | 0.000 | 0.000 | 0.00 | 0.00 | 0.00 |
| 145 | 0.333 | −1.000 | 0.000 | −1.000 | 0.000 | 0.000 | 0.00 | 0.00 | 0.00 |
| 125 | 0.333 | −1.000 | 0.000 | −1.000 | 0.000 | 0.000 | 0.00 | 0.00 | 0.00 |
| 105 | 0.333 | −1.000 | 0.000 | −1.000 | 0.000 | 0.000 | 0.00 | 0.00 | 0.00 |
| 90 | 0.333 | −1.000 | 0.000 | −1.000 | 0.000 | 0.000 | 0.00 | 0.00 | 0.00 |
| 75 | 0.333 | −1.000 | 0.000 | −1.000 | 0.000 | 0.000 | 0.00 | 0.00 | 0.00 |
| 62 | 0.333 | −1.000 | 0.000 | −1.000 | 0.000 | 0.000 | 0.00 | 0.00 | 0.00 |
| 50 | 0.333 | −1.000 | 0.000 | −1.000 | 0.000 | 0.000 | 0.00 | 0.00 | 0.00 |
| 40 | 0.333 | −1.000 | 0.000 | −1.000 | 0.000 | 0.000 | 0.00 | 0.00 | 0.00 |

The three sizes side by side, as 4×4×4 / 6×6×6 / 12×6×6 cells, with about 2667 / 414 / 134 kept sweeps at each temperature. A larger box whose energy stays above a smaller one's may have fallen out of equilibrium, and its entropy is then too high
| T (K) | Energy (meV/atom) | Heat capacity (k per shared site) | Strongest wave of Li/Pb |
| --- | --- | --- | --- |
| 40000 | 18.73 / 18.76 / 18.78 | 0.00 / 0.00 / 0.00 | 0.07 / 0.03 / 0.01 |
| 16000 | 17.96 / 18.00 / 17.98 | 0.01 / 0.01 / 0.01 | 0.07 / 0.03 / 0.01 |
| 9000 | 16.91 / 16.91 / 16.92 | 0.02 / 0.02 / 0.02 | 0.07 / 0.02 / 0.01 |
| 6000 | 15.63 / 15.67 / 15.65 | 0.05 / 0.05 / 0.05 | 0.07 / 0.02 / 0.01 |
| 4000 | 13.66 / 13.70 / 13.69 | 0.11 / 0.12 / 0.11 | 0.07 / 0.02 / 0.01 |
| 3000 | 11.65 / 11.69 / 11.69 | 0.20 / 0.20 / 0.20 | 0.06 / 0.02 / 0.01 |
| 2400 | 9.65 / 9.75 / 9.68 | 0.31 / 0.28 / 0.29 | 0.05 / 0.02 / 0.01 |
| 2000 | 7.81 / 7.87 / 7.85 | 0.40 / 0.41 / 0.41 | 0.05 / 0.02 / 0.01 |
| 1880 | 7.17 / 7.19 / 7.19 | 0.44 / 0.44 / 0.40 | 0.04 / 0.02 / 0.01 |
| 1808 | 6.75 / 6.75 / 6.78 | 0.45 / 0.46 / 0.43 | 0.04 / 0.02 / 0.01 |
| 1736 | 6.26 / 6.30 / 6.34 | 0.47 / 0.47 / 0.47 | 0.04 / 0.01 / 0.01 |
| 1700 | 6.04 / 6.07 / 6.10 | 0.47 / 0.48 / 0.47 | 0.04 / 0.01 / 0.01 |
| 1663 | 5.78 / 5.86 / 5.86 | 0.47 / 0.49 / 0.50 | 0.04 / 0.01 / 0.01 |
| 1591 | 5.32 / 5.38 / 5.40 | 0.51 / 0.50 / 0.51 | 0.04 / 0.01 / 0.01 |
| 1519 | 4.88 / 4.90 / 4.90 | 0.51 / 0.52 / 0.53 | 0.03 / 0.01 / 0.01 |
| 1450 | 4.39 / 4.43 / 4.44 | 0.52 / 0.51 / 0.53 | 0.03 / 0.01 / 0.01 |
| 1374 | 3.85 / 3.93 / 3.92 | 0.51 / 0.53 / 0.50 | 0.03 / 0.01 / 0.01 |
| 1302 | 3.40 / 3.43 / 3.42 | 0.51 / 0.53 / 0.50 | 0.02 / 0.01 / 0.00 |
| 1229 | 2.91 / 2.94 / 2.97 | 0.49 / 0.47 / 0.50 | 0.02 / 0.01 / 0.00 |
| 1200 | 2.68 / 2.74 / 2.76 | 0.49 / 0.47 / 0.46 | 0.02 / 0.01 / 0.00 |
| 1157 | 2.42 / 2.46 / 2.49 | 0.46 / 0.47 / 0.45 | 0.02 / 0.01 / 0.00 |
| 1050 | 1.80 / 1.84 / 1.88 | 0.41 / 0.42 / 0.40 | 0.01 / 0.00 / 0.00 |
| 900 | 1.02 / 1.10 / 1.08 | 0.34 / 0.33 / 0.21 | 0.01 / 0.00 / 0.00 |
| 780 | 0.54 / 0.61 / 0.62 | 0.24 / 0.18 / 0.14 | 0.00 / 0.00 / 0.00 |
| 680 | 0.24 / 0.34 / 0.39 | 0.15 / 0.10 / 0.13 | 0.00 / 0.00 / 0.00 |
| 600 | 0.18 / 0.22 / 0.27 | 0.11 / 0.10 / 0.06 | 0.00 / 0.00 / 0.00 |
| 520 | 0.10 / 0.18 / 0.19 | 0.02 / 0.06 / 0.02 | 0.00 / 0.00 / 0.00 |
| 450 | 0.09 / 0.11 / 0.14 | 0.01 / 0.02 / 0.01 | 0.00 / 0.00 / 0.00 |
| 390 | 0.09 / 0.09 / 0.12 | 0.00 / 0.00 / 0.01 | 0.00 / 0.00 / 0.00 |
| 340 | 0.09 / 0.09 / 0.11 | 0.00 / 0.00 / 0.00 | 0.00 / 0.00 / 0.00 |
| 300 | 0.09 / 0.09 / 0.10 | 0.00 / 0.00 / 0.00 | 0.00 / 0.00 / 0.00 |
| 260 | 0.09 / 0.09 / 0.10 | 0.00 / 0.00 / 0.00 | 0.00 / 0.00 / 0.00 |
| 225 | 0.09 / 0.09 / 0.10 | 0.00 / 0.00 / 0.00 | 0.00 / 0.00 / 0.00 |
| 195 | 0.09 / 0.09 / 0.10 | 0.00 / 0.00 / 0.00 | 0.00 / 0.00 / 0.00 |
| 170 | 0.09 / 0.09 / 0.09 | 0.00 / 0.00 / 0.01 | 0.00 / 0.00 / 0.00 |
| 145 | 0.09 / 0.09 / 0.09 | 0.00 / 0.00 / 0.00 | 0.00 / 0.00 / 0.00 |
| 125 | 0.09 / 0.09 / 0.09 | 0.00 / 0.00 / 0.00 | 0.00 / 0.00 / 0.00 |
| 105 | 0.09 / 0.09 / 0.09 | 0.00 / 0.00 / 0.00 | 0.00 / 0.00 / 0.00 |
| 90 | 0.09 / 0.09 / 0.09 | 0.00 / 0.00 / 0.00 | 0.00 / 0.00 / 0.00 |
| 75 | 0.09 / 0.09 / 0.09 | 0.00 / 0.00 / 0.00 | 0.00 / 0.00 / 0.00 |
| 62 | 0.09 / 0.09 / 0.09 | 0.00 / 0.00 / 0.00 | 0.00 / 0.00 / 0.00 |
| 50 | 0.09 / 0.09 / 0.09 | 0.00 / 0.00 / 0.00 | 0.00 / 0.00 / 0.00 |
| 40 | 0.09 / 0.09 / 0.09 | 0.00 / 0.00 / 0.00 | 0.00 / 0.00 / 0.00 |
